# A shear to the peak of the stress for S1: CaNi5Sn3

Its self-consistent runs, the preliminary ones and those for corrections included. Energies and band edges depend on the cutoff and k-points, and different programs and functionals share no zero
| Program | Functional | Cutoff (eV) | Cell | Å³/atom | k-points | Energy (eV) | Pressure (GPa) | Largest force (eV/Å) |
| --- | --- | --- | --- | --- | --- | --- | --- | --- |
| Our DFT code | r2scan+rvv10 | 500 | Ca2Ni10Sn6 | 16.221 | 25 | −98310.60580 | 0.002 | 0.0032 |
| Our DFT code | r2scan+rvv10 | 500 | Ca2Ni10Sn6 | 16.221 | 49 | −98310.61241 | 0.008 | 0.0157 |
| Our DFT code | r2scan+rvv10 | 500 | Ca2Ni10Sn6 | 16.221 | 84 | −98310.60842 | 0.014 | 0.0010 |
| Our DFT code | r2scan+rvv10 | 500 | Ca2Ni10Sn6 | 16.383 | 84 | −98310.58993 | −1.132 | 0.0011 |
| Our DFT code | r2scan+rvv10 | 500 | Ca2Ni10Sn6 | 16.383 | 84 | −98310.59004 | −1.132 | 0.0005 |
| Our DFT code | r2scan+rvv10 | 500 | Ca2Ni10Sn6 | 16.383 | 84 | −98310.59347 | −1.148 | 0.0004 |
| Our DFT code | r2scan+rvv10 | 500 | Ca2Ni10Sn6 | 16.222 | 84 | −98310.60871 | 0.001 | 0.0006 |
| Our DFT code | r2scan+rvv10 | 500 | Ca2Ni10Sn6 | 16.227 | 84 | −98310.50320 | 0.093 | 0.0012 |
| Our DFT code | r2scan+rvv10 | 500 | Ca2Ni10Sn6 | 16.241 | 84 | −98310.50386 | −0.006 | 0.0006 |
| Our DFT code | r2scan+rvv10 | 500 | Ca2Ni10Sn6 | 16.265 | 84 | −98310.18482 | 0.217 | 0.0003 |
| Our DFT code | r2scan+rvv10 | 500 | Ca2Ni10Sn6 | 16.295 | 84 | −98310.18531 | −0.007 | 0.0011 |
| Our DFT code | r2scan+rvv10 | 500 | Ca2Ni10Sn6 | 16.348 | 84 | −98309.70566 | 0.218 | 0.0021 |
| Our DFT code | r2scan+rvv10 | 500 | Ca2Ni10Sn6 | 16.377 | 84 | −98309.70549 | 0.009 | 0.0099 |
| Our DFT code | r2scan+rvv10 | 500 | Ca2Ni10Sn6 | 16.459 | 84 | −98309.13675 | 0.161 | 0.0058 |
| Our DFT code | r2scan+rvv10 | 500 | Ca2Ni10Sn6 | 16.482 | 84 | −98309.13674 | 0.000 | 0.0062 |
| Our DFT code | r2scan+rvv10 | 500 | Ca2Ni10Sn6 | 16.584 | 84 | −98308.59240 | −0.044 | 0.0019 |
| Our DFT code | r2scan+rvv10 | 500 | Ca2Ni10Sn6 | 16.579 | 84 | −98308.59472 | −0.005 | 0.0104 |
| Our DFT code | r2scan+rvv10 | 500 | Ca2Ni10Sn6 | 16.430 | 84 | −98309.42669 | −0.012 | 0.0102 |
| Our DFT code | r2scan+rvv10 | 500 | Ca2Ni10Sn6 | 16.530 | 84 | −98308.85328 | 0.015 | 0.0074 |
| Our DFT code | r2scan+rvv10 | 500 | Ca2Ni10Sn6 | 16.506 | 84 | −98308.99303 | 0.010 | 0.0060 |
